# A search for the first reaction for F3-1: Na4MnSiPt2Pb4CSeF36

Its self-consistent runs, the preliminary ones and those for corrections included. Energies and band edges depend on the cutoff and k-points, and different programs and functionals share no zero
| Program | Functional | Cutoff (eV) | Cell | Å³/atom | k-points | Energy (eV) | Pressure (GPa) | Largest force (eV/Å) |
| --- | --- | --- | --- | --- | --- | --- | --- | --- |
| VASP | r2scan+rvv10 (spin) | 500 | C2F8 | 15.412 | 13 | −62.23795 |  | 0.0774 |
| VASP | r2scan+rvv10 | 600 | C2F8 | 11.809 | 9 | −62.41822 | −0.097 | 0.0255 |
| VASP | r2scan+rvv10 | 600 | C2F8 | 11.789 | 12 | −62.41856 | 0.085 | 0.0128 |
| VASP | r2scan+rvv10 | 600 | C2F8 | 11.789 | 57 | −62.41869 | −0.056 | 0.0126 |
| VASP | r2scan+rvv10 (spin) | 500 | Pb4F8 | 16.100 | 12 | −275.77993 |  | 0.0422 |
| VASP | r2scan+rvv10 | 600 | Pb4F8 | 15.566 | 9 | −275.79955 | 0.082 | 0.0083 |
| VASP | r2scan+rvv10 | 600 | Pb4F8 | 15.566 | 28 | −275.79921 | 0.017 | 0.0084 |
| VASP | r2scan+rvv10 (spin) | 500 | F12Mn2Na4 | 12.813 | 9 | −132.09667 |  | 0.0546 |
| VASP | r2scan+rvv10 (spin) | 600 | F12Mn2Na4 | 12.633 | 6 | −132.11144 | 0.012 | 0.0038 |
| VASP | r2scan+rvv10 | 500 | F12Mn2Na4 | 12.633 | 6 | −125.92114 |  | 0.1809 |
| VASP | r2scan+rvv10 (spin) | 500 | F12Mn2Na4 | 12.633 | 6 | −132.09822 |  | 0.0323 |
| VASP | r2scan+rvv10 (spin) | 500 | F12Mn2Na4 | 12.633 | 6 | −132.09770 |  | 0.0301 |
| VASP | r2scan+rvv10 (spin) | 500 | F24Mn4Na8 | 12.633 | 9 | −264.18797 |  | 0.0324 |
| VASP | r2scan+rvv10 (spin) | 500 | F12Mn2Na4 | 12.633 | 9 | −132.09672 |  | 0.0326 |
| VASP | r2scan+rvv10 (spin) | 600 | F12Mn2Na4 | 12.633 | 18 | −132.11116 | 0.102 | 0.0036 |
| VASP | r2scan+rvv10 (spin) | 500 | Pt1Pb1F6 | 13.181 | 12 | −139.65798 |  | 0.0287 |
| VASP | r2scan+rvv10 | 600 | Pt1Pb1F6 | 12.814 | 12 | −139.67131 | 0.007 | 0.0065 |
| VASP | r2scan+rvv10 | 600 | Pt1Pb1F6 | 12.814 | 46 | −139.67311 | −0.004 | 0.0064 |
| VASP | r2scan+rvv10 (spin) | 500 | Se4Pb4F24 | 14.896 | 7 | −414.54296 |  | 0.2742 |
| VASP | r2scan+rvv10 | 600 | Se4Pb4F24 | 14.107 | 5 | −414.62531 | 0.047 | 0.0155 |
| VASP | r2scan+rvv10 | 600 | Se4Pb4F24 | 14.107 | 20 | −414.62282 | −0.005 | 0.0150 |
| VASP | r2scan+rvv10 (spin) | 500 | Pb1Mn1F6 | 12.716 | 12 | −110.29624 |  | 0.0325 |
| VASP | r2scan+rvv10 (spin) | 600 | Pb1Mn1F6 | 12.463 | 12 | −110.31733 | −0.087 | 0.0268 |
| VASP | r2scan+rvv10 | 500 | Pb1Mn1F6 | 12.463 | 12 | −107.39823 |  | 0.0822 |
| VASP | r2scan+rvv10 (spin) | 500 | Pb1Mn1F6 | 12.463 | 12 | −110.30834 |  | 0.0230 |
| VASP | r2scan+rvv10 (spin) | 500 | Pb2Mn2F12 | 12.463 | 6 | −220.62034 |  | 0.0262 |
| VASP | r2scan+rvv10 (spin) | 500 | Pb2Mn2F12 | 12.463 | 14 | −220.61624 |  | 0.0215 |
| VASP | r2scan+rvv10 (spin) | 500 | Pb1Mn1F6 | 12.463 | 13 | −110.30546 |  | 0.0224 |
| VASP | r2scan+rvv10 (spin) | 600 | Pb1Mn1F6 | 12.463 | 38 | −110.31721 | −0.010 | 0.0267 |
| VASP | r2scan+rvv10 (spin) | 500 | Na6Pt3F18 | 14.117 | 6 | −286.09240 |  | 0.0504 |
| VASP | r2scan+rvv10 | 600 | Na6Pt3F18 | 13.855 | 3 | −286.05420 | −0.038 | 0.0093 |
| VASP | r2scan+rvv10 | 600 | Na6Pt3F18 | 13.855 | 14 | −286.05767 | −0.304 | 0.0066 |
| VASP | r2scan+rvv10 (spin) | 500 | Si1Pb1F6 | 12.097 | 12 | −106.62931 |  | 0.0433 |
| VASP | r2scan+rvv10 | 600 | Si1Pb1F6 | 11.846 | 12 | −106.63113 | 0.112 | 0.0025 |
| VASP | r2scan+rvv10 | 600 | Si1Pb1F6 | 11.846 | 38 | −106.63112 | 0.053 | 0.0035 |
| VASP | r2scan+rvv10 (spin) | 500 | Ca10F5 | 28.522 | 6 | −161.09037 |  | 0.1512 |
| VASP | r2scan+rvv10 (spin) | 600 | Ca10F5 | 28.144 | 13 | −161.16097 | 0.001 | 0.0223 |
| VASP | r2scan+rvv10 | 500 | Ca10F5 | 28.144 | 21 | −160.84763 |  | 0.0886 |
| VASP | r2scan+rvv10 (spin) | 500 | Ca10F5 | 28.144 | 21 | −161.13116 |  | 0.0372 |
| VASP | r2scan+rvv10 (spin) | 600 | Ca10F5 | 28.144 | 36 | −161.15316 | −0.015 | 0.0377 |
| VASP | r2scan+rvv10 (spin) | 500 | Ca2F6 | 11.819 | 18 | −65.28829 |  | 0.0969 |
| VASP | r2scan+rvv10 (spin) | 600 | Ca2F6 | 11.754 | 32 | −65.27925 | −0.020 | 0.0066 |
| VASP | r2scan+rvv10 | 500 | Ca2F6 | 11.754 | 48 | −65.31796 |  | 0.0132 |
| VASP | r2scan+rvv10 (spin) | 500 | Ca2F6 | 11.754 | 48 | −65.28390 |  | 0.0110 |
| VASP | r2scan+rvv10 (spin) | 500 | Ca2F6 | 11.754 | 48 | −65.28541 |  | 0.0081 |
| VASP | r2scan+rvv10 (spin) | 500 | Ca2F6 | 11.754 | 48 | −65.31796 |  | 0.0141 |
| VASP | r2scan+rvv10 (spin) | 500 | Ca4F12 | 11.754 | 42 | −130.63603 |  | 0.0121 |
| VASP | r2scan+rvv10 (spin) | 500 | Ca2F6 | 11.754 | 53 | −65.28646 |  | 0.0108 |
| VASP | r2scan+rvv10 (spin) | 500 | Ca4F12 | 11.754 | 28 | −130.64431 |  | 0.0169 |
| VASP | r2scan+rvv10 | 600 | Ca2F6 | 11.754 | 138 | −65.28955 | −0.586 | 0.0094 |
| VASP | r2scan+rvv10 (spin) | 500 | Ca1F2 | 13.533 | 10 | −30.16720 |  | 0.0000 |
| VASP | r2scan+rvv10 | 600 | Ca1F2 | 13.219 | 8 | −30.17696 | 0.033 | 0.0000 |
| VASP | r2scan+rvv10 | 600 | Ca1F2 | 13.219 | 29 | −30.17706 | 0.017 | 0.0000 |
| VASP | r2scan+rvv10 (spin) | 500 | Ca4F8 | 12.305 | 12 | −120.42224 |  | 0.0464 |
| VASP | r2scan+rvv10 | 600 | Ca4F8 | 12.062 | 10 | −120.42164 | −0.067 | 0.0078 |
| VASP | r2scan+rvv10 | 600 | Ca4F8 | 12.062 | 36 | −120.42181 | −0.007 | 0.0057 |
| VASP | r2scan+rvv10 (spin) | 500 | Ca2F4 | 15.940 | 12 | −59.77253 |  | 0.0643 |
| VASP | r2scan+rvv10 | 600 | Ca2F4 | 15.615 | 9 | −59.76114 | 0.026 | 0.0021 |
| VASP | r2scan+rvv10 | 600 | Ca2F4 | 15.615 | 33 | −59.76117 | 0.016 | 0.0021 |
| VASP | r2scan+rvv10 (spin) | 500 | Se4F16 | 16.294 | 8 | −138.18977 |  | 0.1447 |
| VASP | r2scan+rvv10 | 600 | Se4F16 | 14.535 | 6 | −138.24220 | 0.032 | 0.0110 |
| VASP | r2scan+rvv10 | 600 | Se4F16 | 14.634 | 6 | −138.24771 | −0.061 | 0.0101 |
| VASP | r2scan+rvv10 | 600 | Se4F16 | 14.634 | 24 | −138.24702 | −0.115 | 0.0100 |
| VASP | r2scan+rvv10 (spin) | 500 | Ca1Mn1F6 | 13.900 | 10 | −71.12760 |  | 0.0665 |
| VASP | r2scan+rvv10 (spin) | 600 | Ca1Mn1F6 | 13.026 | 6 | −71.17617 | 0.323 | 0.0332 |
| VASP | r2scan+rvv10 | 500 | Ca1Mn1F6 | 13.026 | 10 | −68.11764 |  | 0.0556 |
| VASP | r2scan+rvv10 (spin) | 500 | Ca1Mn1F6 | 13.026 | 10 | −71.17183 |  | 0.0354 |
| VASP | r2scan+rvv10 (spin) | 500 | Ca2Mn2F12 | 13.026 | 20 | −142.31190 |  | 0.0555 |
| VASP | r2scan+rvv10 (spin) | 500 | Ca1Mn1F6 | 13.026 | 14 | −71.17090 |  | 0.0358 |
| VASP | r2scan+rvv10 (spin) | 500 | Ca2Mn2F12 | 13.026 | 5 | −142.35059 |  | 0.0386 |
| VASP | r2scan+rvv10 (spin) | 600 | Ca1Mn1F6 | 13.026 | 40 | −71.17789 | 0.269 | 0.0350 |
| VASP | r2scan+rvv10 (spin) | 500 | Ca2Pb2F8 | 15.412 | 8 | −197.93300 |  | 0.0836 |
| VASP | r2scan+rvv10 | 600 | Ca2Pb2F8 | 15.125 | 5 | −197.94653 | −0.064 | 0.0022 |
| VASP | r2scan+rvv10 | 600 | Ca2Pb2F8 | 15.125 | 20 | −197.94689 | −0.053 | 0.0019 |
| VASP | r2scan+rvv10 (spin) | 500 | Ca1Si1F6 | 13.976 | 10 | −67.54463 |  | 0.0463 |
| VASP | r2scan+rvv10 | 600 | Ca1Si1F6 | 12.410 | 6 | −67.59182 | 0.067 | 0.0093 |
| VASP | r2scan+rvv10 | 600 | Ca1Si1F6 | 12.464 | 10 | −67.59305 | 0.006 | 0.0009 |
| VASP | r2scan+rvv10 | 600 | Ca1Si1F6 | 12.464 | 40 | −67.59296 | −0.011 | 0.0013 |
| VASP | r2scan+rvv10 (spin) | 500 | Na4Se4F20 | 14.483 | 8 | −187.91937 |  | 0.3881 |
| VASP | r2scan+rvv10 | 600 | Na4Se4F20 | 14.000 | 6 | −187.93230 | 0.013 | 0.0110 |
| VASP | r2scan+rvv10 | 600 | Na4Se4F20 | 14.000 | 20 | −187.93483 | 0.003 | 0.0100 |
